# Phonons of Al2O3 in DFT: YScAl16Hg2O28

Calculated with VASP (r²SCAN+rVV10) and phonopy.

## The displacements

| Run | Atom | Displacement (Å) | Energy above the undisplaced cell (meV) | Restoring force over displacement (eV/Å²) | Electronic steps |
| --- | --- | --- | --- | --- | --- |
| 1 | O 1 | −0.0100 0.0173 0.0000 | 4.04 | 20.618 | 11 |
| 2 | O 1 | −0.0093 −0.0054 −0.0169 | 3.02 | 15.236 | 11 |
| 3 | Al 49 | −0.0093 −0.0054 −0.0169 | 4.14 | 20.801 | 11 |
| 4 | O 1 | 0.0100 −0.0173 0.0000 | 4.46 | 19.908 | 11 |
| 5 | O 1 | 0.0093 0.0054 0.0169 | 3.57 | 15.776 | 11 |
| 6 | Al 49 | 0.0093 0.0054 0.0169 | 4.60 | 20.969 | 11 |

## The run that the report quotes

```
DAV:   5    -0.760441209804E+03   -0.13245E-02   -0.57130E-03   752   0.275E-01    0.110E-01
DAV:   6    -0.760441241842E+03   -0.32038E-04   -0.39499E-04   832   0.738E-02    0.133E-01
DAV:   7    -0.760441551338E+03   -0.30950E-03   -0.24772E-05   816   0.201E-02    0.267E-02
DAV:   8    -0.760441532875E+03    0.18463E-04   -0.21824E-05   800   0.200E-02    0.213E-02
DAV:   9    -0.760441549421E+03   -0.16546E-04   -0.17738E-06   424   0.944E-03    0.693E-03
DAV:  10    -0.760441554916E+03   -0.54946E-05   -0.15857E-06   408   0.691E-03    0.231E-03
DAV:  11    -0.760441555680E+03   -0.76425E-06   -0.54510E-07   408   0.366E-03
   1 F= -.76044156E+03 E0= -.76044156E+03  d E =-.881837E-14
```

```
  FREE ENERGIE OF THE ION-ELECTRON SYSTEM (eV)
  ---------------------------------------------------
  free  energy   TOTEN  =      -760.44155568 eV

  energy  without entropy=     -760.44155568  energy(sigma->0) =     -760.44155568
 POSITION                                       TOTAL-FORCE (eV/Angst)
 -----------------------------------------------------------------------------------
     -1.46504      2.75959     -7.56213         0.176799     -0.358966      0.114793
     -6.20478      2.74227     -7.56213        -0.033620     -0.004399      0.000890
     -3.82991      6.85566     -7.56213        -0.031971      0.009287     -0.000557
     -3.82991     -1.37113     -7.56213        -0.020248      0.002469     -0.000111
      0.91984      4.11340     -3.24091        -0.024840     -0.003085     -0.000693
     -3.82991      4.11340     -3.24091        -0.028097     -0.001209      0.003981
     -1.45504      8.22679     -3.24091        -0.027256      0.001620     -0.000414
     -1.45504      0.00000     -3.24091        -0.024413      0.005962     -0.008859
     -0.72752      4.22443     -5.40152        -0.003841     -0.018973      0.015240
     -5.47726      4.22443     -5.40152        -0.016541     -0.022287      0.003064
     -3.10239      8.33783     -5.40152        -0.016722     -0.018532     -0.002976
     -3.10239      0.11103     -5.40152        -0.007184     -0.021834     -0.003296
      1.64735      5.59556     -1.08030        -0.022291     -0.029495     -0.019744
     -3.10239      5.59556     -1.08030        -0.015749     -0.026798      0.003370
     -0.72752      9.70896     -1.08030        -0.014677     -0.017369      0.002583
     -0.72752      1.48217     -1.08030        -0.011065     -0.019164     -0.002504
     -4.02222     12.22916     -7.56213         0.022375      0.010150      0.000374
     -4.02222      4.00236     -7.56213        -0.019550      0.032897      0.002385
     -1.64735      8.11576     -7.56213         0.006883      0.032521      0.001136
     -6.39710      8.11576     -7.56213         0.021643      0.055873      0.000064
     -1.64735     13.60029     -3.24091         0.014886      0.020231     -0.001944
     -1.64735      5.37350     -3.24091         0.011547      0.022562      0.001863
      0.72752      9.48689     -3.24091         0.012232      0.023220      0.000695
     -4.02222      9.48689     -3.24091         0.012177      0.022963     -0.003983
     -1.64735      5.59556     -7.56213         0.012921      0.015157      0.000114
     -6.39710      5.59556     -7.56213         0.010460     -0.014047      0.000518
     -4.02222      9.70896     -7.56213        -0.061924      0.009748     -0.003520
     -4.02222      1.48217     -7.56213         0.013036     -0.032564      0.000286
      0.72752      6.96670     -3.24091         0.012366     -0.021264     -0.002755
     -4.02222      6.96670     -3.24091         0.014206     -0.021554     -0.002353
     -1.64735     11.08009     -3.24091         0.014217     -0.022325      0.002485
     -1.64735      2.85330     -3.24091         0.013866     -0.025210     -0.000712
     -3.10239     10.85802     -5.40152        -0.017119      0.018205     -0.004244
     -3.10239      2.63123     -5.40152        -0.016116      0.013719      0.014743
     -0.72752      6.74463     -5.40152        -0.011658      0.026054      0.002428
     -5.47726      6.74463     -5.40152        -0.014967      0.027765     -0.002039
     -0.72752     12.22916     -1.08030        -0.016204      0.035117      0.029084
     -0.72752      4.00236     -1.08030        -0.014992      0.021445     -0.000152
      1.64735      8.11576     -1.08030        -0.017122      0.028081     -0.005427
     -3.10239      8.11576     -1.08030        -0.011658      0.023686      0.000388
     -3.29471     13.71132     -5.40152         0.028123      0.000642     -0.001087
     -3.29471      5.48453     -5.40152         0.023293      0.002505      0.003535
     -0.91984      9.59793     -5.40152         0.023861     -0.000264      0.000296
     -5.66958      9.59793     -5.40152         0.023415      0.020391     -0.044243
     -0.91984     15.08246     -1.08030         0.038889      0.011439     -0.028907
     -0.91984      6.85566     -1.08030         0.021796      0.000881     -0.001683
      1.45504     10.96906     -1.08030         0.022460      0.003944      0.002784
     -3.29471     10.96906     -1.08030         0.030003     -0.001341      0.001351
     -2.37487     12.34019     -4.56132         0.000882      0.003874     -0.013120
     -2.37487      4.11340     -4.56132         0.001254      0.000619     -0.022778
     -0.00000      8.22680     -4.56132        -0.001287     -0.002152     -0.012882
     -4.74974      8.22680     -4.56132         0.005378     -0.010706     -0.005607
     -0.00000     13.71132     -0.24010        -0.024623      0.043713     -0.019882
     -0.00000      5.48453     -0.24010         0.011258      0.007529     -0.011514
      2.37487      9.59793     -0.24010         0.005837     -0.013091     -0.008152
     -2.37487      9.59793     -0.24010        -0.005625     -0.007692     -0.019965
     -4.74974     10.96906     -6.24172        -0.014534      0.044107      0.016728
     -4.74974      2.74226     -6.24172         0.008511      0.007597      0.008157
     -2.37487      6.85566     -6.24172         0.006209     -0.012079      0.007242
     -7.12461      6.85566     -6.24172        -0.005448     -0.008489      0.019810
     -2.37487     12.34019     -1.92050        -0.010992      0.009706      0.012035
     -2.37487      4.11340     -1.92050         0.003549      0.001342      0.011200
      0.00000      8.22679     -1.92050         0.004313     -0.004391      0.015726
     -4.74974      8.22679     -1.92050        -0.005367     -0.007012      0.019974
     -0.00000      5.48453     -6.72193        -0.015532     -0.003658     -0.017713
     -4.74974      5.48453     -6.72193         0.007665     -0.012564     -0.019194
     -2.37487      9.59793     -6.72193         0.018376      0.000379     -0.006001
     -2.37487      1.37113     -6.72193        -0.010798      0.068174     -0.034041
      2.37487      6.85566     -2.40071         0.000814     -0.003119     -0.003014
     -2.37487      6.85566     -2.40071         0.001431     -0.000012     -0.014309
     -0.00000     10.96906     -2.40071         0.003714     -0.005002     -0.020628
     -0.00000      2.74227     -2.40071        -0.001095      0.001907     -0.012121
     -2.37487      4.11340     -8.40233        -0.064753      0.102374     -0.027910
     -7.12461      4.11340     -8.40233         0.003177      0.001325      0.012859
     -4.74974      8.22679     -8.40233         0.006632     -0.021444      0.003692
     -4.74974     -0.00000     -8.40233        -0.001976      0.000362      0.013815
      0.00000      5.48453     -4.08111        -0.001516     -0.001400      0.012678
     -4.74974      5.48453     -4.08111         0.001105     -0.000715      0.013124
     -2.37487      9.59793     -4.08111         0.002659     -0.001197      0.015693
     -2.37487      1.37113     -4.08111        -0.010848      0.003861      0.019854
 -----------------------------------------------------------------------------------
    total drift:                                0.000098      0.000004      0.000077
```

## Frequencies at the wave vectors that the supercell holds, in THz

(0.500, 0.500, 0.500): 6.75 7.90 8.57 9.30 10.11 10.61 10.85 11.03 11.18 11.77 11.94 13.20 13.34 13.68 14.49 14.77 15.06 16.53 16.84 17.14 18.64 19.00 19.28 20.15 20.21 21.59 22.89 23.18 23.34 24.67

(0.000, 0.000, 0.500): 6.84 6.84 6.84 6.84 9.92 9.92 12.13 12.13 12.87 12.87 12.87 12.87 15.51 15.51 15.51 15.51 16.34 16.34 16.36 16.36 16.36 16.36 20.32 20.32 21.23 21.23 21.23 21.23 25.39 25.39

(0.000, 0.500, 0.000): 7.07 7.07 7.53 7.53 9.54 9.54 11.39 11.39 12.38 12.38 13.46 13.46 13.95 13.95 15.18 15.18 16.01 16.01 16.56 16.56 17.81 17.81 19.15 19.15 20.13 20.13 22.99 22.99 25.16 25.16
